# A search for the first reaction for F1-3: K4TlSb6AuO18

Its self-consistent runs, the preliminary ones and those for corrections included. Energies and band edges depend on the cutoff and k-points, and different programs and functionals share no zero
| Program | Functional | Cutoff (eV) | Cell | Å³/atom | k-points | Energy (eV) | Pressure (GPa) | Largest force (eV/Å) |
| --- | --- | --- | --- | --- | --- | --- | --- | --- |
| VASP | r2scan+rvv10 (spin) | 500 | K2Sb10O26 | 13.187 | 7 | −481.03727 |  | 0.1068 |
| VASP | r2scan+rvv10 | 600 | K2Sb10O26 | 13.043 | 5 | −481.06707 | 0.139 | 0.0294 |
| VASP | r2scan+rvv10 | 600 | K2Sb10O26 | 13.043 | 22 | −481.07712 | 0.081 | 0.0222 |
| VASP | r2scan+rvv10 (spin) | 500 | K12Sb12O36 | 14.912 | 4 | −719.39823 |  | 0.0498 |
| VASP | r2scan+rvv10 | 600 | K12Sb12O36 | 14.719 | 2 | −719.47299 | 0.038 | 0.0077 |
| VASP | r2scan+rvv10 | 600 | K12Sb12O36 | 14.719 | 6 | −719.48760 | −0.102 | 0.0049 |
| VASP | r2scan+rvv10 (spin) | 500 | Tl4Sb4O16 | 12.644 | 8 | −435.24542 |  | 0.0971 |
| VASP | r2scan+rvv10 | 600 | Tl4Sb4O16 | 12.521 | 8 | −435.26666 | 0.024 | 0.0085 |
| VASP | r2scan+rvv10 | 600 | Tl4Sb4O16 | 12.521 | 25 | −435.28038 | 0.050 | 0.0083 |
| VASP | r2scan+rvv10 (spin) | 500 | Tl2Sb2O6 | 18.069 | 8 | −204.62091 |  | 0.0563 |
| VASP | r2scan+rvv10 | 600 | Tl2Sb2O6 | 17.314 | 5 | −204.64826 | 0.075 | 0.0045 |
| VASP | r2scan+rvv10 | 600 | Tl2Sb2O6 | 17.314 | 35 | −204.64889 | 0.050 | 0.0059 |
| VASP | r2scan+rvv10 | 600 | C1O2 | 650.000 | 1 | −25.19197 | −0.000 | 0.0070 |
| VASP | r2scan+rvv10 | 600 | C1O2 | 650.000 | 1 | −25.19197 | −0.000 | 0.0072 |
| VASP | r2scan+rvv10 (spin) | 500 | C4O8 | 17.268 | 4 | −101.83379 |  | 0.3835 |
| VASP | r2scan+rvv10 | 600 | C4O8 | 13.412 | 4 | −102.13508 | −0.073 | 0.0234 |
| VASP | r2scan+rvv10 | 600 | C4O8 | 13.446 | 4 | −102.13466 | −0.009 | 0.0006 |
| VASP | r2scan+rvv10 | 600 | C4O8 | 13.446 | 15 | −102.13500 | −0.185 | 0.0004 |
| VASP | r2scan+rvv10 (spin) | 500 | C4O8 | 14.733 | 6 | −102.00402 |  | 0.3249 |
| VASP | r2scan+rvv10 | 600 | C4O8 | 13.441 | 4 | −102.13432 | −0.039 | 0.0099 |
| VASP | r2scan+rvv10 | 600 | C4O8 | 13.441 | 15 | −102.13514 | −0.208 | 0.0097 |
| VASP | r2scan+rvv10 (spin) | 500 | C2O4 | 14.759 | 18 | −50.96311 |  | 0.3321 |
| VASP | r2scan+rvv10 | 600 | C2O4 | 13.429 | 15 | −51.01568 | −0.078 | 0.0307 |
| VASP | r2scan+rvv10 | 600 | C2O4 | 13.429 | 60 | −51.01582 | −0.233 | 0.0301 |
| VASP | r2scan+rvv10 (spin) | 500 | K4O10C4 | 13.971 | 10 | −162.16899 |  | 0.1249 |
| VASP | r2scan+rvv10 | 600 | K4O10C4 | 13.532 | 8 | −162.25308 | 0.025 | 0.0181 |
| VASP | r2scan+rvv10 | 600 | K4O10C4 | 13.532 | 30 | −162.25296 | −0.071 | 0.0176 |
| VASP | r2scan+rvv10 (spin) | 500 | K1Tl1C2O6 | 13.842 | 9 | −129.91619 |  | 0.1228 |
| VASP | r2scan+rvv10 | 600 | K1Tl1C2O6 | 13.593 | 5 | −129.94962 | 0.002 | 0.0053 |
| VASP | r2scan+rvv10 | 600 | K1Tl1C2O6 | 13.593 | 35 | −129.94925 | −0.048 | 0.0058 |
